# Local structure and the atoms' vibrations: ZrTa2In3F23, polymorph F3

The nominal charges in ZrTa2In3F23 are Zr +4, Ta +5, In +3 and F -1.

Local structure and the atoms' vibrations of polymorph F3: near contacts, from the learned potential's harmonic phonons
Polymorph F3's values are those of ordering F3-1 (P1, 58 atoms) alone. It stands for 100% of the weight at 300 K, which is its own and that of any other orderings that weren't calculated and are assigned to it. It is periodic, so disorder among the sites isn't included.
| Pair | Contacts in the primitive cell | Mean length (Å) | Static variance (Å²) | Thermal σ² at 20 K (Å²) | At 300 K | Range of lengths (Å) | Range of σ² at 300 K |
| --- | --- | --- | --- | --- | --- | --- | --- |
| Zr–F | 15 | 2.077 | 0.0022 | 0.0024 | 0.0036 | 1.996 to 2.185 | 0.0029 to 0.0057 |
| In–F | 40 | 2.103 | 0.0056 | 0.0026 | 0.0048 | 2.023 to 2.353 | 0.0027 to 0.0236 |
| Ta–F | 25 | 1.927 | 0.0082 | 0.0017 | 0.0022 | 1.819 to 2.101 | 0.0014 to 0.0039 |

The atoms' vibrations in F3, where β is the reduced partition function ratio for a nominal isotope one unit heavier than the element's mean mass
| Element | Kinetic energy at 300 K (meV) | Mean force constant (N/m) | 1000 ln β per mass unit at 300 K | At 600 K |
| --- | --- | --- | --- | --- |
| F | 48.28 | 159 | 18.38 | 4.95 |
| Zr | 45.18 | 494 | 2.69 | 0.70 |
| In | 42.34 | 341 | 1.19 | 0.31 |
| Ta | 43.73 | 798 | 1.05 | 0.29 |

Limits and warnings
The motion is harmonic, so the peaks are symmetric. These values have no error bar of their own.
With the force constants interpolated between the supercell's own wave vectors, F3 has imaginary modes down to 0.70i THz, which are left out of any sum that meets them. At q = (−1/9, 1/9, 1/3) in the conventional cell's reciprocal axes, interpolation gives 0.70i THz, and a supercell that holds that wave vector gives 0.50 THz. So that mode is an artefact of the interpolation. False softness tends to overstate the atoms' thermal motion, and makes other values that hang on the lowest modes less sure.
In F3 43% of the rms force at 300 K isn't harmonic, so its values at that temperature and above are rough.
No separate long-range electric term is added to the phonons, so the splitting of longitudinal from transverse optical modes is missing at Γ and rough near it.
Neutrons are strongly absorbed by natural In, and that absorption is left out.

Wall time and hardware
The phonons, the pair distributions and the neutron spectra together, in the learned potential, for F3 (58 atoms in the cell): 112 s on one H100 and 20 CPU cores, both shared with up to five other calculations.
